# A shear to the peak of the stress for S267: BaEuZnBr6

Its self-consistent runs, the preliminary ones and those for corrections included. Energies and band edges depend on the cutoff and k-points, and different programs and functionals share no zero. A gap that is reported also takes in k-points off these meshes
| Program | Functional | Cutoff (eV) | Cell | Å³/atom | k-points | Energy (eV) | Band edges on its mesh (eV) | Pressure (GPa) | Largest force (eV/Å) |
| --- | --- | --- | --- | --- | --- | --- | --- | --- | --- |
| Our DFT code | r2scan+rvv10 (spin) | 500 | Ba2Eu2Zn2Br12 | 32.794 | 10 | −69661.83986 | 6.1262 7.2660 | −0.035 | 0.0204 |
| Our DFT code | r2scan+rvv10 (spin) | 500 | Ba2Eu2Zn2Br12 | 32.750 | 10 | −69661.84006 | 6.1344 7.2849 | 0.001 | 0.0085 |
| Our DFT code | r2scan+rvv10 (spin) | 500 | Ba2Eu2Zn2Br12 | 32.750 | 38 | −69661.84056 | 6.1350 7.2848 | 0.001 | 0.0084 |
| Our DFT code | r2scan+rvv10 (spin) | 500 | Ba2Eu2Zn2Br12 | 32.750 | 18 | −69661.83801 | 6.1372 7.2836 | 0.010 | 0.0018 |
| Our DFT code | r2scan+rvv10 (spin) | 500 | Ba2Eu2Zn2Br12 | 33.078 | 18 | −69661.83139 | 6.0240 7.1743 | −0.232 | 0.0007 |
| Our DFT code | r2scan+rvv10 (spin) | 500 | Ba2Eu2Zn2Br12 | 33.078 | 18 | −69661.83117 | 6.0185 7.1736 | −0.238 | 0.0007 |
| Our DFT code | r2scan+rvv10 (spin) | 500 | Ba2Eu2Zn2Br12 | 33.078 | 18 | −69661.83271 | 6.0246 7.1535 | −0.216 | 0.0010 |
| Our DFT code | r2scan+rvv10 (spin) | 500 | Ba2Eu2Zn2Br12 | 32.750 | 18 | −69661.83608 | 6.1401 7.2910 | 0.029 | 0.0008 |
| Our DFT code | r2scan+rvv10 (spin) | 500 | Ba2Eu2Zn2Br12 | 32.750 | 18 | −69661.83620 | 6.1327 7.2846 | 0.024 | 0.0019 |
| Our DFT code | r2scan+rvv10 (spin) | 500 | Ba2Eu2Zn2Br12 | 32.768 | 18 | −69661.83807 | 6.1311 7.2758 | 0.000 | 0.0017 |
| Our DFT code | r2scan+rvv10 (spin) | 500 | Ba2Eu2Zn2Br12 | 32.822 | 18 | −69661.80053 | 6.1163 7.2389 | −0.013 | 0.0011 |
| Our DFT code | r2scan+rvv10 (spin) | 500 | Ba2Eu2Zn2Br12 | 32.807 | 18 | −69661.80053 | 6.1209 7.2407 | −0.000 | 0.0027 |
| Our DFT code | r2scan+rvv10 (spin) | 500 | Ba2Eu2Zn2Br12 | 32.859 | 18 | −69661.68709 | 6.1056 7.1790 | −0.015 | 0.0006 |
| Our DFT code | r2scan+rvv10 (spin) | 500 | Ba2Eu2Zn2Br12 | 32.843 | 18 | −69661.68677 | 6.1104 7.1843 | −0.002 | 0.0013 |
| Our DFT code | r2scan+rvv10 (spin) | 500 | Ba2Eu2Zn2Br12 | 32.875 | 18 | −69661.51142 | 6.0964 7.1102 | −0.037 | 0.0019 |
| Our DFT code | r2scan+rvv10 (spin) | 500 | Ba2Eu2Zn2Br12 | 32.827 | 18 | −69661.51063 | 6.1120 7.1262 | −0.001 | 0.0010 |
| Our DFT code | r2scan+rvv10 (spin) | 500 | Ba2Eu2Zn2Br12 | 32.806 | 18 | −69661.28455 | 6.1116 7.0531 | −0.052 | 0.0012 |
| Our DFT code | r2scan+rvv10 (spin) | 500 | Ba2Eu2Zn2Br12 | 32.806 | 37 | −69661.28459 | 6.1122 7.0531 | −0.052 | 0.0012 |
| Our DFT code | r2scan+rvv10 (spin) | 500 | Ba2Eu2Zn2Br12 | 32.728 | 37 | −69661.28300 | 6.1379 7.0798 | −0.004 | 0.0015 |
| Our DFT code | r2scan+rvv10 (spin) | 500 | Ba2Eu2Zn2Br12 | 32.625 | 37 | −69661.01394 | 6.1637 7.0201 | −0.061 | 0.0026 |
| Our DFT code | r2scan+rvv10 (spin) | 500 | Ba2Eu2Zn2Br12 | 32.523 | 37 | −69661.01184 | 6.1982 7.0548 | −0.008 | 0.0014 |
| Our DFT code | r2scan+rvv10 (spin) | 500 | Ba2Eu2Zn2Br12 | 32.312 | 37 | −69660.71063 | 6.2642 7.0044 | −0.070 | 0.0018 |
| Our DFT code | r2scan+rvv10 (spin) | 500 | Ba2Eu2Zn2Br12 | 32.194 | 37 | −69660.71386 | 6.3046 7.0326 | −0.026 | 0.0014 |
| Our DFT code | r2scan+rvv10 (spin) | 500 | Ba2Eu2Zn2Br12 | 32.136 | 37 | −69660.71481 | 6.3253 7.0475 | 0.006 | 0.0020 |
| Our DFT code | r2scan+rvv10 (spin) | 500 | Ba2Eu2Zn2Br12 | 31.743 | 37 | −69660.42029 | 6.4364 7.0908 | 0.192 | 0.0014 |
| Our DFT code | r2scan+rvv10 (spin) | 500 | Ba2Eu2Zn2Br12 | 32.221 | 37 | −69660.64488 | 6.4416 6.9870 | 0.225 | 0.0014 |
| Our DFT code | r2scan+rvv10 (spin) | 500 | Ba2Eu2Zn2Br12 | 32.731 | 37 | −69660.93980 | 6.2650 7.0009 | 0.389 | 0.0014 |
| Our DFT code | r2scan+rvv10 (spin) | 500 | Ba2Eu2Zn2Br12 | 33.464 | 37 | −69660.96615 | 6.0246 6.8149 | −0.035 | 0.0011 |
| Our DFT code | r2scan+rvv10 (spin) | 500 | Ba2Eu2Zn2Br12 | 33.357 | 37 | −69660.97114 | 6.0593 6.8367 | −0.014 | 0.0019 |
| Our DFT code | r2scan+rvv10 (spin) | 500 | Ba2Eu2Zn2Br12 | 33.309 | 37 | −69660.97164 | 6.0728 6.8505 | 0.005 | 0.0017 |
| Our DFT code | r2scan+rvv10 (spin) | 500 | Ba2Eu2Zn2Br12 | 33.310 | 37 | −69660.97149 | 6.0720 6.8510 | 0.003 | 0.0017 |
| Our DFT code | r2scan+rvv10 (spin) | 500 | Ba2Eu2Zn2Br12 | 33.315 | 37 | −69660.97143 | 6.0701 6.8493 | −0.000 | 0.0009 |
| Our DFT code | r2scan+rvv10 (spin) | 500 | Ba2Eu2Zn2Br12 | 32.626 | 37 | −69661.15214 | 6.1676 7.0693 | 0.000 | 0.0012 |
| Our DFT code | r2scan+rvv10 (spin) | 500 | Ba2Eu2Zn2Br12 | 32.575 | 37 | −69661.08307 | 6.1830 7.0624 | −0.003 | 0.0013 |
